# Phonons of F1-1 in DFT: KRbTlP3O9

Calculated with VASP (r²SCAN+rVV10) and phonopy.

## The displacements

| Run | Atom | Displacement (Å) | Energy above the undisplaced cell (meV) | Restoring force over displacement (eV/Å²) | Electronic steps |
| --- | --- | --- | --- | --- | --- |
| 1 | O 1 | 0.0200 −0.0000 0.0001 | 6.35 | 29.885 | 18 |
| 2 | O 1 | 0.0010 0.0200 0.0000 | 3.37 | 16.170 | 16 |
| 3 | O 1 | 0.0019 0.0015 0.0199 | 4.77 | 23.899 | 23 |
| 4 | O 2 | 0.0200 −0.0000 0.0001 | 2.67 | 13.354 | 18 |
| 5 | O 2 | 0.0010 0.0200 0.0000 | 6.66 | 32.711 | 16 |
| 6 | O 2 | 0.0019 0.0015 0.0199 | 4.97 | 25.230 | 18 |
| 7 | O 3 | 0.0200 −0.0000 0.0001 | 6.50 | 32.896 | 18 |
| 8 | O 3 | 0.0010 0.0200 0.0000 | 2.87 | 14.758 | 14 |
| 9 | O 3 | 0.0019 0.0015 0.0199 | 4.64 | 23.420 | 17 |
| 10 | O 4 | 0.0200 −0.0000 0.0001 | 2.46 | 13.661 | 15 |
| 11 | O 4 | 0.0010 0.0200 0.0000 | 6.98 | 35.977 | 14 |
| 12 | O 4 | 0.0019 0.0015 0.0199 | 4.36 | 21.685 | 18 |
| 13 | O 5 | 0.0200 −0.0000 0.0001 | 3.98 | 19.744 | 16 |
| 14 | O 5 | 0.0010 0.0200 0.0000 | 8.95 | 46.145 | 16 |
| 15 | O 5 | 0.0019 0.0015 0.0199 | 1.56 | 6.986 | 33 |
| 16 | O 6 | 0.0200 −0.0000 0.0001 | 10.91 | 56.389 | 16 |
| 17 | O 6 | 0.0010 0.0200 0.0000 | 1.69 | 7.561 | 19 |
| 18 | O 6 | 0.0019 0.0015 0.0199 | 1.31 | 7.096 | 14 |
| 19 | O 7 | 0.0200 −0.0000 0.0001 | 2.99 | 16.009 | 19 |
| 20 | O 7 | 0.0010 0.0200 0.0000 | 9.44 | 45.054 | 40 |
| 21 | O 7 | 0.0019 0.0015 0.0199 | 1.52 | 7.244 | 17 |
| 22 | O 8 | 0.0200 −0.0000 0.0001 | 10.87 | 50.916 | 16 |
| 23 | O 8 | 0.0010 0.0200 0.0000 | 1.34 | 8.241 | 16 |
| 24 | O 8 | 0.0019 0.0015 0.0199 | 1.28 | 7.193 | 14 |
| 25 | O 9 | 0.0200 −0.0000 0.0001 | 0.96 | 6.124 | 14 |
| 26 | O 9 | 0.0010 0.0200 0.0000 | 4.25 | 20.256 | 18 |
| 27 | O 9 | 0.0019 0.0015 0.0199 | 7.46 | 39.031 | 19 |
| 28 | O 10 | 0.0200 −0.0000 0.0001 | 4.31 | 20.460 | 18 |
| 29 | O 10 | 0.0010 0.0200 0.0000 | 1.09 | 6.572 | 14 |
| 30 | O 10 | 0.0019 0.0015 0.0199 | 7.48 | 38.338 | 14 |
| 31 | O 11 | 0.0200 −0.0000 0.0001 | 1.44 | 6.205 | 17 |
| 32 | O 11 | 0.0010 0.0200 0.0000 | 4.59 | 23.382 | 14 |
| 33 | O 11 | 0.0019 0.0015 0.0199 | 6.94 | 33.723 | 16 |
| 34 | O 12 | 0.0200 −0.0000 0.0001 | 3.81 | 19.463 | 16 |
| 35 | O 12 | 0.0010 0.0200 0.0000 | 1.82 | 7.336 | 17 |
| 36 | O 12 | 0.0019 0.0015 0.0199 | 7.56 | 35.062 | 16 |
| 37 | O 13 | 0.0200 −0.0000 0.0001 | 6.05 | 30.120 | 14 |
| 38 | O 13 | 0.0010 0.0200 0.0000 | 3.09 | 14.931 | 17 |
| 39 | O 13 | 0.0019 0.0015 0.0199 | 4.71 | 23.200 | 15 |
| 40 | O 14 | 0.0200 −0.0000 0.0001 | 2.70 | 12.666 | 15 |
| 41 | O 14 | 0.0010 0.0200 0.0000 | 7.14 | 34.156 | 20 |
| 42 | O 14 | 0.0019 0.0015 0.0199 | 4.89 | 24.557 | 17 |
| 43 | O 15 | 0.0200 −0.0000 0.0001 | 6.43 | 33.107 | 14 |
| 44 | O 15 | 0.0010 0.0200 0.0000 | 2.91 | 15.480 | 18 |
| 45 | O 15 | 0.0019 0.0015 0.0199 | 4.29 | 21.616 | 17 |
| 46 | O 16 | 0.0200 −0.0000 0.0001 | 2.40 | 12.429 | 16 |
| 47 | O 16 | 0.0010 0.0200 0.0000 | 7.20 | 36.612 | 19 |
| 48 | O 16 | 0.0019 0.0015 0.0199 | 4.77 | 23.545 | 17 |
| 49 | O 17 | 0.0200 −0.0000 0.0001 | 3.58 | 17.165 | 43 |
| 50 | O 17 | 0.0010 0.0200 0.0000 | 9.31 | 49.917 | 16 |
| 51 | O 17 | 0.0019 0.0015 0.0199 | 1.56 | 7.512 | 17 |
| 52 | O 18 | 0.0200 −0.0000 0.0001 | 11.28 | 59.308 | 18 |
| 53 | O 18 | 0.0010 0.0200 0.0000 | 1.82 | 7.387 | 16 |
| 54 | O 18 | 0.0019 0.0015 0.0199 | 1.61 | 7.275 | 17 |
| 55 | O 19 | 0.0200 −0.0000 0.0001 | 3.42 | 17.717 | 18 |
| 56 | O 19 | 0.0010 0.0200 0.0000 | 9.21 | 44.152 | 18 |
| 57 | O 19 | 0.0019 0.0015 0.0199 | 1.52 | 7.657 | 19 |
| 58 | O 20 | 0.0200 −0.0000 0.0001 | 10.62 | 50.908 | 15 |
| 59 | O 20 | 0.0010 0.0200 0.0000 | 1.20 | 7.408 | 27 |
| 60 | O 20 | 0.0019 0.0015 0.0199 | 1.33 | 7.173 | 16 |
| 61 | O 21 | 0.0200 −0.0000 0.0001 | 1.03 | 6.251 | 15 |
| 62 | O 21 | 0.0010 0.0200 0.0000 | 4.54 | 22.572 | 15 |
| 63 | O 21 | 0.0019 0.0015 0.0199 | 7.19 | 36.936 | 14 |
| 64 | O 22 | 0.0200 −0.0000 0.0001 | 3.80 | 18.710 | 15 |
| 65 | O 22 | 0.0010 0.0200 0.0000 | 1.30 | 8.227 | 14 |
| 66 | O 22 | 0.0019 0.0015 0.0199 | 7.27 | 38.675 | 14 |
| 67 | O 23 | 0.0200 −0.0000 0.0001 | 1.55 | 6.045 | 14 |
| 68 | O 23 | 0.0010 0.0200 0.0000 | 4.24 | 22.190 | 15 |
| 69 | O 23 | 0.0019 0.0015 0.0199 | 7.48 | 35.810 | 19 |
| 70 | O 24 | 0.0200 −0.0000 0.0001 | 3.90 | 19.708 | 15 |
| 71 | O 24 | 0.0010 0.0200 0.0000 | 1.78 | 7.992 | 27 |
| 72 | O 24 | 0.0019 0.0015 0.0199 | 7.56 | 36.371 | 16 |
| 73 | O 25 | 0.0200 −0.0000 0.0001 | 6.29 | 30.070 | 14 |
| 74 | O 25 | 0.0010 0.0200 0.0000 | 3.11 | 14.608 | 15 |
| 75 | O 25 | 0.0019 0.0015 0.0199 | 4.98 | 24.466 | 17 |
| 76 | O 26 | 0.0200 −0.0000 0.0001 | 3.04 | 13.817 | 17 |
| 77 | O 26 | 0.0010 0.0200 0.0000 | 6.72 | 32.701 | 14 |
| 78 | O 26 | 0.0019 0.0015 0.0199 | 4.70 | 23.761 | 15 |
| 79 | O 27 | 0.0200 −0.0000 0.0001 | 6.36 | 32.375 | 14 |
| 80 | O 27 | 0.0010 0.0200 0.0000 | 3.14 | 16.263 | 18 |
| 81 | O 27 | 0.0019 0.0015 0.0199 | 4.75 | 23.451 | 14 |
| 82 | O 28 | 0.0200 −0.0000 0.0001 | 2.64 | 13.203 | 14 |
| 83 | O 28 | 0.0010 0.0200 0.0000 | 7.01 | 35.115 | 16 |
| 84 | O 28 | 0.0019 0.0015 0.0199 | 4.95 | 24.358 | 14 |
| 85 | O 29 | 0.0200 −0.0000 0.0001 | 3.68 | 17.522 | 14 |
| 86 | O 29 | 0.0010 0.0200 0.0000 | 9.28 | 48.882 | 16 |
| 87 | O 29 | 0.0019 0.0015 0.0199 | 1.41 | 6.775 | 14 |
| 88 | O 30 | 0.0200 −0.0000 0.0001 | 10.96 | 57.384 | 21 |
| 89 | O 30 | 0.0010 0.0200 0.0000 | 2.04 | 8.446 | 15 |
| 90 | O 30 | 0.0019 0.0015 0.0199 | 1.50 | 7.240 | 16 |
| 91 | O 31 | 0.0200 −0.0000 0.0001 | 3.74 | 19.379 | 15 |
| 92 | O 31 | 0.0010 0.0200 0.0000 | 8.52 | 40.702 | 16 |
| 93 | O 31 | 0.0019 0.0015 0.0199 | 1.39 | 6.815 | 14 |
| 94 | O 32 | 0.0200 −0.0000 0.0001 | 10.28 | 49.500 | 15 |
| 95 | O 32 | 0.0010 0.0200 0.0000 | 1.49 | 8.052 | 15 |
| 96 | O 32 | 0.0019 0.0015 0.0199 | 1.74 | 7.612 | 16 |
| 97 | O 33 | 0.0200 −0.0000 0.0001 | 0.90 | 6.279 | 14 |
| 98 | O 33 | 0.0010 0.0200 0.0000 | 4.91 | 23.214 | 27 |
| 99 | O 33 | 0.0019 0.0015 0.0199 | 7.01 | 37.007 | 14 |
| 100 | O 34 | 0.0200 −0.0000 0.0001 | 3.88 | 19.681 | 29 |
| 101 | O 34 | 0.0010 0.0200 0.0000 | 1.06 | 6.510 | 16 |
| 102 | O 34 | 0.0019 0.0015 0.0199 | 6.91 | 36.780 | 18 |
| 103 | O 35 | 0.0200 −0.0000 0.0001 | 1.42 | 6.217 | 18 |
| 104 | O 35 | 0.0010 0.0200 0.0000 | 4.52 | 23.497 | 15 |
| 105 | O 35 | 0.0019 0.0015 0.0199 | 7.15 | 35.123 | 17 |
| 106 | O 36 | 0.0200 −0.0000 0.0001 | 4.21 | 21.759 | 16 |
| 107 | O 36 | 0.0010 0.0200 0.0000 | 1.47 | 6.406 | 17 |
| 108 | O 36 | 0.0019 0.0015 0.0199 | 6.74 | 33.526 | 15 |
| 109 | P 37 | 0.0200 −0.0000 0.0001 | 9.96 | 49.765 | 17 |
| 110 | P 37 | 0.0010 0.0200 0.0000 | 15.43 | 75.726 | 17 |
| 111 | P 37 | 0.0019 0.0015 0.0199 | 12.76 | 62.187 | 15 |
| 112 | P 38 | 0.0200 −0.0000 0.0001 | 15.84 | 77.656 | 15 |
| 113 | P 38 | 0.0010 0.0200 0.0000 | 8.85 | 44.190 | 15 |
| 114 | P 38 | 0.0019 0.0015 0.0199 | 12.90 | 63.155 | 16 |
| 115 | P 39 | 0.0200 −0.0000 0.0001 | 9.43 | 47.595 | 17 |
| 116 | P 39 | 0.0010 0.0200 0.0000 | 16.11 | 81.861 | 15 |
| 117 | P 39 | 0.0019 0.0015 0.0199 | 12.10 | 62.261 | 15 |
| 118 | P 40 | 0.0200 −0.0000 0.0001 | 16.63 | 85.726 | 14 |
| 119 | P 40 | 0.0010 0.0200 0.0000 | 8.19 | 41.373 | 14 |
| 120 | P 40 | 0.0019 0.0015 0.0199 | 12.06 | 62.370 | 16 |
| 121 | P 41 | 0.0200 −0.0000 0.0001 | 10.20 | 50.487 | 16 |
| 122 | P 41 | 0.0010 0.0200 0.0000 | 15.33 | 75.761 | 14 |
| 123 | P 41 | 0.0019 0.0015 0.0199 | 12.46 | 61.183 | 15 |
| 124 | P 42 | 0.0200 −0.0000 0.0001 | 16.38 | 79.847 | 15 |
| 125 | P 42 | 0.0010 0.0200 0.0000 | 8.99 | 45.008 | 16 |
| 126 | P 42 | 0.0019 0.0015 0.0199 | 12.85 | 62.291 | 14 |
| 127 | P 43 | 0.0200 −0.0000 0.0001 | 9.57 | 48.279 | 16 |
| 128 | P 43 | 0.0010 0.0200 0.0000 | 15.31 | 77.796 | 15 |
| 129 | P 43 | 0.0019 0.0015 0.0199 | 12.37 | 63.740 | 15 |
| 130 | P 44 | 0.0200 −0.0000 0.0001 | 16.54 | 84.838 | 16 |
| 131 | P 44 | 0.0010 0.0200 0.0000 | 8.42 | 41.351 | 14 |
| 132 | P 44 | 0.0019 0.0015 0.0199 | 12.66 | 65.020 | 17 |
| 133 | P 45 | 0.0200 −0.0000 0.0001 | 9.87 | 49.135 | 14 |
| 134 | P 45 | 0.0010 0.0200 0.0000 | 16.04 | 78.853 | 16 |
| 135 | P 45 | 0.0019 0.0015 0.0199 | 12.89 | 62.533 | 19 |
| 136 | P 46 | 0.0200 −0.0000 0.0001 | 16.38 | 79.666 | 20 |
| 137 | P 46 | 0.0010 0.0200 0.0000 | 8.84 | 44.197 | 14 |
| 138 | P 46 | 0.0019 0.0015 0.0199 | 12.34 | 60.258 | 14 |
| 139 | P 47 | 0.0200 −0.0000 0.0001 | 9.24 | 46.002 | 16 |
| 140 | P 47 | 0.0010 0.0200 0.0000 | 16.13 | 81.820 | 16 |
| 141 | P 47 | 0.0019 0.0015 0.0199 | 12.43 | 63.373 | 18 |
| 142 | P 48 | 0.0200 −0.0000 0.0001 | 16.60 | 85.132 | 15 |
| 143 | P 48 | 0.0010 0.0200 0.0000 | 8.33 | 41.769 | 17 |
| 144 | P 48 | 0.0019 0.0015 0.0199 | 12.23 | 62.752 | 18 |
| 145 | K 49 | 0.0200 −0.0000 0.0001 | 0.38 | 2.248 | 14 |
| 146 | K 49 | 0.0010 0.0200 0.0000 | 0.36 | 2.065 | 14 |
| 147 | K 49 | 0.0019 0.0015 0.0199 | 0.51 | 2.937 | 15 |
| 148 | K 50 | 0.0200 −0.0000 0.0001 | 0.38 | 2.030 | 18 |
| 149 | K 50 | 0.0010 0.0200 0.0000 | 0.41 | 2.025 | 18 |
| 150 | K 50 | 0.0019 0.0015 0.0199 | 0.56 | 2.709 | 16 |
| 151 | K 51 | 0.0200 −0.0000 0.0001 | 0.43 | 2.059 | 17 |
| 152 | K 51 | 0.0010 0.0200 0.0000 | 0.39 | 1.988 | 16 |
| 153 | K 51 | 0.0019 0.0015 0.0199 | 0.56 | 2.829 | 16 |
| 154 | K 52 | 0.0200 −0.0000 0.0001 | 0.46 | 2.389 | 17 |
| 155 | K 52 | 0.0010 0.0200 0.0000 | 0.45 | 2.029 | 14 |
| 156 | K 52 | 0.0019 0.0015 0.0199 | 0.51 | 2.729 | 14 |
| 157 | Rb 53 | 0.0200 −0.0000 0.0001 | 0.57 | 2.701 | 14 |
| 158 | Rb 53 | 0.0010 0.0200 0.0000 | 0.52 | 2.758 | 16 |
| 159 | Rb 53 | 0.0019 0.0015 0.0199 | 0.51 | 2.623 | 19 |
| 160 | Rb 54 | 0.0200 −0.0000 0.0001 | 0.44 | 2.214 | 16 |
| 161 | Rb 54 | 0.0010 0.0200 0.0000 | 0.55 | 2.528 | 15 |
| 162 | Rb 54 | 0.0019 0.0015 0.0199 | 0.59 | 2.900 | 16 |
| 163 | Rb 55 | 0.0200 −0.0000 0.0001 | 0.45 | 2.292 | 16 |
| 164 | Rb 55 | 0.0010 0.0200 0.0000 | 0.52 | 2.650 | 16 |
| 165 | Rb 55 | 0.0019 0.0015 0.0199 | 0.58 | 2.855 | 17 |
| 166 | Rb 56 | 0.0200 −0.0000 0.0001 | 0.63 | 2.893 | 17 |
| 167 | Rb 56 | 0.0010 0.0200 0.0000 | 0.58 | 2.653 | 14 |
| 168 | Rb 56 | 0.0019 0.0015 0.0199 | 0.60 | 2.678 | 17 |
| 169 | Tl 57 | 0.0200 −0.0000 0.0001 | 0.64 | 1.567 | 16 |
| 170 | Tl 57 | 0.0010 0.0200 0.0000 | 0.50 | 2.385 | 17 |
| 171 | Tl 57 | 0.0019 0.0015 0.0199 | 0.34 | 2.077 | 16 |
| 172 | Tl 58 | 0.0200 −0.0000 0.0001 | 0.55 | 2.408 | 16 |
| 173 | Tl 58 | 0.0010 0.0200 0.0000 | 0.41 | 2.034 | 14 |
| 174 | Tl 58 | 0.0019 0.0015 0.0199 | 0.51 | 2.319 | 14 |
| 175 | Tl 59 | 0.0200 −0.0000 0.0001 | −0.00 | 1.727 | 16 |
| 176 | Tl 59 | 0.0010 0.0200 0.0000 | 0.48 | 2.292 | 13 |
| 177 | Tl 59 | 0.0019 0.0015 0.0199 | 0.55 | 2.095 | 19 |
| 178 | Tl 60 | 0.0200 −0.0000 0.0001 | 0.41 | 2.147 | 15 |
| 179 | Tl 60 | 0.0010 0.0200 0.0000 | 0.43 | 2.347 | 15 |
| 180 | Tl 60 | 0.0019 0.0015 0.0199 | 0.41 | 2.057 | 17 |
| 181 | O 1 | −0.0200 0.0000 −0.0001 | 6.15 | 32.592 | 15 |
| 182 | O 1 | −0.0010 −0.0200 −0.0000 | 3.18 | 16.586 | 16 |
| 183 | O 1 | −0.0019 −0.0015 −0.0199 | 4.62 | 22.975 | 15 |
| 184 | O 2 | −0.0200 0.0000 −0.0001 | 2.66 | 13.324 | 15 |
| 185 | O 2 | −0.0010 −0.0200 −0.0000 | 6.92 | 35.124 | 17 |
| 186 | O 2 | −0.0019 −0.0015 −0.0199 | 4.86 | 23.956 | 14 |
| 187 | O 3 | −0.0200 0.0000 −0.0001 | 6.12 | 30.246 | 17 |
| 188 | O 3 | −0.0010 −0.0200 −0.0000 | 3.01 | 14.550 | 18 |
| 189 | O 3 | −0.0019 −0.0015 −0.0199 | 4.97 | 24.741 | 15 |
| 190 | O 4 | −0.0200 0.0000 −0.0001 | 3.01 | 13.598 | 16 |
| 191 | O 4 | −0.0010 −0.0200 −0.0000 | 6.96 | 33.696 | 19 |
| 192 | O 4 | −0.0019 −0.0015 −0.0199 | 4.52 | 22.724 | 14 |
| 193 | O 5 | −0.0200 0.0000 −0.0001 | 3.86 | 19.381 | 14 |
| 194 | O 5 | −0.0010 −0.0200 −0.0000 | 8.65 | 41.826 | 15 |
| 195 | O 5 | −0.0019 −0.0015 −0.0199 | 1.26 | 7.125 | 14 |
| 196 | O 6 | −0.0200 0.0000 −0.0001 | 10.31 | 49.789 | 17 |
| 197 | O 6 | −0.0010 −0.0200 −0.0000 | 1.38 | 7.724 | 17 |
| 198 | O 6 | −0.0019 −0.0015 −0.0199 | 1.53 | 7.128 | 15 |
| 199 | O 7 | −0.0200 0.0000 −0.0001 | 3.46 | 16.240 | 15 |
| 200 | O 7 | −0.0010 −0.0200 −0.0000 | 9.55 | 49.963 | 40 |
| 201 | O 7 | −0.0019 −0.0015 −0.0199 | 1.34 | 7.067 | 16 |
| 202 | O 8 | −0.0200 0.0000 −0.0001 | 10.82 | 57.627 | 14 |
| 203 | O 8 | −0.0010 −0.0200 −0.0000 | 1.89 | 7.920 | 14 |
| 204 | O 8 | −0.0019 −0.0015 −0.0199 | 1.59 | 7.041 | 17 |
| 205 | O 9 | −0.0200 0.0000 −0.0001 | 1.47 | 6.009 | 20 |
| 206 | O 9 | −0.0010 −0.0200 −0.0000 | 3.96 | 20.724 | 17 |
| 207 | O 9 | −0.0019 −0.0015 −0.0199 | 7.52 | 35.963 | 16 |
| 208 | O 10 | −0.0200 0.0000 −0.0001 | 3.97 | 20.937 | 15 |
| 209 | O 10 | −0.0010 −0.0200 −0.0000 | 1.57 | 6.725 | 15 |
| 210 | O 10 | −0.0019 −0.0015 −0.0199 | 7.27 | 35.388 | 18 |
| 211 | O 11 | −0.0200 0.0000 −0.0001 | 1.07 | 6.322 | 15 |
| 212 | O 11 | −0.0010 −0.0200 −0.0000 | 4.59 | 22.536 | 18 |
| 213 | O 11 | −0.0019 −0.0015 −0.0199 | 7.03 | 36.181 | 14 |
| 214 | O 12 | −0.0200 0.0000 −0.0001 | 3.85 | 19.015 | 14 |
| 215 | O 12 | −0.0010 −0.0200 −0.0000 | 1.12 | 7.316 | 16 |
| 216 | O 12 | −0.0019 −0.0015 −0.0199 | 7.02 | 37.905 | 15 |
| 217 | O 13 | −0.0200 0.0000 −0.0001 | 6.51 | 32.727 | 15 |
| 218 | O 13 | −0.0010 −0.0200 −0.0000 | 2.94 | 15.165 | 16 |
| 219 | O 13 | −0.0019 −0.0015 −0.0199 | 4.31 | 22.055 | 17 |
| 220 | O 14 | −0.0200 0.0000 −0.0001 | 2.35 | 12.609 | 15 |
| 221 | O 14 | −0.0010 −0.0200 −0.0000 | 7.04 | 36.772 | 16 |
| 222 | O 14 | −0.0019 −0.0015 −0.0199 | 4.64 | 23.080 | 17 |
| 223 | O 15 | −0.0200 0.0000 −0.0001 | 6.27 | 30.457 | 15 |
| 224 | O 15 | −0.0010 −0.0200 −0.0000 | 3.25 | 15.324 | 15 |
| 225 | O 15 | −0.0019 −0.0015 −0.0199 | 4.58 | 22.671 | 15 |
| 226 | O 16 | −0.0200 0.0000 −0.0001 | 2.60 | 12.552 | 17 |
| 227 | O 16 | −0.0010 −0.0200 −0.0000 | 6.95 | 34.143 | 20 |
| 228 | O 16 | −0.0019 −0.0015 −0.0199 | 4.93 | 24.963 | 14 |
| 229 | O 17 | −0.0200 0.0000 −0.0001 | 3.22 | 16.801 | 40 |
| 230 | O 17 | −0.0010 −0.0200 −0.0000 | 9.66 | 44.953 | 16 |
| 231 | O 17 | −0.0019 −0.0015 −0.0199 | 1.45 | 7.589 | 14 |
| 232 | O 18 | −0.0200 0.0000 −0.0001 | 11.06 | 52.479 | 14 |
| 233 | O 18 | −0.0010 −0.0200 −0.0000 | 1.18 | 7.635 | 16 |
| 234 | O 18 | −0.0019 −0.0015 −0.0199 | 1.32 | 7.254 | 17 |
| 235 | O 19 | −0.0200 0.0000 −0.0001 | 3.74 | 18.054 | 20 |
| 236 | O 19 | −0.0010 −0.0200 −0.0000 | 9.41 | 48.953 | 14 |
| 237 | O 19 | −0.0019 −0.0015 −0.0199 | 1.50 | 7.523 | 14 |
| 238 | O 20 | −0.0200 0.0000 −0.0001 | 11.03 | 57.585 | 20 |
| 239 | O 20 | −0.0010 −0.0200 −0.0000 | 1.75 | 7.320 | 15 |
| 240 | O 20 | −0.0019 −0.0015 −0.0199 | 1.54 | 7.110 | 14 |
| 241 | O 21 | −0.0200 0.0000 −0.0001 | 1.42 | 6.051 | 18 |
| 242 | O 21 | −0.0010 −0.0200 −0.0000 | 4.66 | 23.351 | 17 |
| 243 | O 21 | −0.0019 −0.0015 −0.0199 | 7.03 | 34.194 | 16 |
| 244 | O 22 | −0.0200 0.0000 −0.0001 | 3.75 | 19.029 | 15 |
| 245 | O 22 | −0.0010 −0.0200 −0.0000 | 2.04 | 8.443 | 21 |
| 246 | O 22 | −0.0019 −0.0015 −0.0199 | 7.56 | 35.625 | 16 |
| 247 | O 23 | −0.0200 0.0000 −0.0001 | 0.91 | 6.236 | 15 |
| 248 | O 23 | −0.0010 −0.0200 −0.0000 | 4.53 | 21.649 | 20 |
| 249 | O 23 | −0.0019 −0.0015 −0.0199 | 7.39 | 38.563 | 17 |
| 250 | O 24 | −0.0200 0.0000 −0.0001 | 3.91 | 19.382 | 15 |
| 251 | O 24 | −0.0010 −0.0200 −0.0000 | 1.33 | 7.791 | 14 |
| 252 | O 24 | −0.0019 −0.0015 −0.0199 | 7.61 | 39.571 | 15 |
| 253 | O 25 | −0.0200 0.0000 −0.0001 | 6.25 | 32.620 | 19 |
| 254 | O 25 | −0.0010 −0.0200 −0.0000 | 2.80 | 14.929 | 14 |
| 255 | O 25 | −0.0019 −0.0015 −0.0199 | 4.57 | 23.297 | 15 |
| 256 | O 26 | −0.0200 0.0000 −0.0001 | 2.51 | 13.887 | 19 |
| 257 | O 26 | −0.0010 −0.0200 −0.0000 | 6.82 | 35.044 | 19 |
| 258 | O 26 | −0.0019 −0.0015 −0.0199 | 4.56 | 22.469 | 17 |
| 259 | O 27 | −0.0200 0.0000 −0.0001 | 6.09 | 29.863 | 20 |
| 260 | O 27 | −0.0010 −0.0200 −0.0000 | 3.27 | 15.741 | 16 |
| 261 | O 27 | −0.0019 −0.0015 −0.0199 | 4.87 | 24.590 | 18 |
| 262 | O 28 | −0.0200 0.0000 −0.0001 | 2.67 | 13.304 | 17 |
| 263 | O 28 | −0.0010 −0.0200 −0.0000 | 6.54 | 32.720 | 15 |
| 264 | O 28 | −0.0019 −0.0015 −0.0199 | 5.03 | 25.623 | 14 |
| 265 | O 29 | −0.0200 0.0000 −0.0001 | 3.28 | 17.280 | 15 |
| 266 | O 29 | −0.0010 −0.0200 −0.0000 | 9.31 | 44.109 | 15 |
| 267 | O 29 | −0.0019 −0.0015 −0.0199 | 1.34 | 7.019 | 20 |
| 268 | O 30 | −0.0200 0.0000 −0.0001 | 10.65 | 50.729 | 14 |
| 269 | O 30 | −0.0010 −0.0200 −0.0000 | 1.41 | 8.746 | 14 |
| 270 | O 30 | −0.0019 −0.0015 −0.0199 | 1.39 | 7.207 | 15 |
| 271 | O 31 | −0.0200 0.0000 −0.0001 | 4.09 | 19.752 | 19 |
| 272 | O 31 | −0.0010 −0.0200 −0.0000 | 8.61 | 44.861 | 14 |
| 273 | O 31 | −0.0019 −0.0015 −0.0199 | 1.34 | 6.838 | 5 |
| 274 | O 32 | −0.0200 0.0000 −0.0001 | 10.82 | 56.099 | 19 |
| 275 | O 32 | −0.0010 −0.0200 −0.0000 | 1.72 | 7.920 | 18 |
| 276 | O 32 | −0.0019 −0.0015 −0.0199 | 1.28 | 7.406 | 5 |
| 277 | O 33 | −0.0200 0.0000 −0.0001 | 1.59 | 6.149 | 14 |
| 278 | O 33 | −0.0010 −0.0200 −0.0000 | 4.55 | 24.097 | 14 |
| 279 | O 33 | −0.0019 −0.0015 −0.0199 | 7.26 | 34.405 | 20 |
| 280 | O 34 | −0.0200 0.0000 −0.0001 | 4.08 | 20.090 | 14 |
| 281 | O 34 | −0.0010 −0.0200 −0.0000 | 1.57 | 6.536 | 16 |
| 282 | O 34 | −0.0019 −0.0015 −0.0199 | 7.18 | 33.742 | 14 |
| 283 | O 35 | −0.0200 0.0000 −0.0001 | 1.12 | 6.454 | 16 |
| 284 | O 35 | −0.0010 −0.0200 −0.0000 | 4.74 | 22.762 | 17 |
| 285 | O 35 | −0.0019 −0.0015 −0.0199 | 7.39 | 37.711 | 18 |
| 286 | O 36 | −0.0200 0.0000 −0.0001 | 4.36 | 21.070 | 19 |
| 287 | O 36 | −0.0010 −0.0200 −0.0000 | 1.10 | 6.439 | 15 |
| 288 | O 36 | −0.0019 −0.0015 −0.0199 | 7.19 | 36.097 | 17 |
| 289 | P 37 | −0.0200 0.0000 −0.0001 | 9.46 | 47.352 | 17 |
| 290 | P 37 | −0.0010 −0.0200 −0.0000 | 15.63 | 79.557 | 15 |
| 291 | P 37 | −0.0019 −0.0015 −0.0199 | 12.47 | 63.956 | 15 |
| 292 | P 38 | −0.0200 0.0000 −0.0001 | 16.42 | 83.764 | 17 |
| 293 | P 38 | −0.0010 −0.0200 −0.0000 | 8.24 | 41.297 | 14 |
| 294 | P 38 | −0.0019 −0.0015 −0.0199 | 12.68 | 64.748 | 18 |
| 295 | P 39 | −0.0200 0.0000 −0.0001 | 10.10 | 50.024 | 27 |
| 296 | P 39 | −0.0010 −0.0200 −0.0000 | 15.90 | 78.202 | 15 |
| 297 | P 39 | −0.0019 −0.0015 −0.0199 | 12.61 | 61.311 | 18 |
| 298 | P 40 | −0.0200 0.0000 −0.0001 | 16.37 | 79.342 | 14 |
| 299 | P 40 | −0.0010 −0.0200 −0.0000 | 8.97 | 44.398 | 14 |
| 300 | P 40 | −0.0019 −0.0015 −0.0199 | 12.57 | 60.783 | 17 |
| 301 | P 41 | −0.0200 0.0000 −0.0001 | 9.53 | 48.106 | 17 |
| 302 | P 41 | −0.0010 −0.0200 −0.0000 | 15.61 | 78.939 | 16 |
| 303 | P 41 | −0.0019 −0.0015 −0.0199 | 12.23 | 62.275 | 20 |
| 304 | P 42 | −0.0200 0.0000 −0.0001 | 16.86 | 86.440 | 16 |
| 305 | P 42 | −0.0010 −0.0200 −0.0000 | 8.37 | 41.836 | 16 |
| 306 | P 42 | −0.0019 −0.0015 −0.0199 | 12.36 | 63.839 | 16 |
| 307 | P 43 | −0.0200 0.0000 −0.0001 | 10.21 | 50.620 | 16 |
| 308 | P 43 | −0.0010 −0.0200 −0.0000 | 15.16 | 74.560 | 18 |
| 309 | P 43 | −0.0019 −0.0015 −0.0199 | 12.84 | 62.250 | 16 |
| 310 | P 44 | −0.0200 0.0000 −0.0001 | 16.10 | 78.474 | 15 |
| 311 | P 44 | −0.0010 −0.0200 −0.0000 | 8.75 | 44.557 | 14 |
| 312 | P 44 | −0.0019 −0.0015 −0.0199 | 13.01 | 63.287 | 16 |
| 313 | P 45 | −0.0200 0.0000 −0.0001 | 9.27 | 46.625 | 14 |
| 314 | P 45 | −0.0010 −0.0200 −0.0000 | 16.26 | 82.653 | 23 |
| 315 | P 45 | −0.0019 −0.0015 −0.0199 | 12.34 | 63.657 | 20 |
| 316 | P 46 | −0.0200 0.0000 −0.0001 | 16.73 | 85.937 | 14 |
| 317 | P 46 | −0.0010 −0.0200 −0.0000 | 8.27 | 41.307 | 15 |
| 318 | P 46 | −0.0019 −0.0015 −0.0199 | 12.06 | 61.791 | 20 |
| 319 | P 47 | −0.0200 0.0000 −0.0001 | 9.67 | 48.500 | 16 |
| 320 | P 47 | −0.0010 −0.0200 −0.0000 | 15.81 | 77.904 | 15 |
| 321 | P 47 | −0.0019 −0.0015 −0.0199 | 12.67 | 62.267 | 18 |
| 322 | P 48 | −0.0200 0.0000 −0.0001 | 16.23 | 79.129 | 15 |
| 323 | P 48 | −0.0010 −0.0200 −0.0000 | 8.93 | 44.534 | 14 |
| 324 | P 48 | −0.0019 −0.0015 −0.0199 | 12.63 | 61.510 | 18 |
| 325 | K 49 | −0.0200 0.0000 −0.0001 | 0.51 | 2.218 | 20 |
| 326 | K 49 | −0.0010 −0.0200 −0.0000 | 0.47 | 2.037 | 14 |
| 327 | K 49 | −0.0019 −0.0015 −0.0199 | 0.65 | 2.879 | 17 |
| 328 | K 50 | −0.0200 0.0000 −0.0001 | 0.44 | 2.008 | 14 |
| 329 | K 50 | −0.0010 −0.0200 −0.0000 | 0.40 | 1.996 | 14 |
| 330 | K 50 | −0.0019 −0.0015 −0.0199 | 0.51 | 2.645 | 32 |
| 331 | K 51 | −0.0200 0.0000 −0.0001 | 0.39 | 2.098 | 23 |
| 332 | K 51 | −0.0010 −0.0200 −0.0000 | 0.43 | 2.048 | 14 |
| 333 | K 51 | −0.0019 −0.0015 −0.0199 | 0.59 | 2.897 | 16 |
| 334 | K 52 | −0.0200 0.0000 −0.0001 | 0.50 | 2.429 | 14 |
| 335 | K 52 | −0.0010 −0.0200 −0.0000 | 0.39 | 2.101 | 17 |
| 336 | K 52 | −0.0019 −0.0015 −0.0199 | 0.57 | 2.713 | 16 |
| 337 | Rb 53 | −0.0200 0.0000 −0.0001 | 0.53 | 2.750 | 16 |
| 338 | Rb 53 | −0.0010 −0.0200 −0.0000 | 0.56 | 2.549 | 15 |
| 339 | Rb 53 | −0.0019 −0.0015 −0.0199 | 0.53 | 2.588 | 17 |
| 340 | Rb 54 | −0.0200 0.0000 −0.0001 | 0.43 | 2.201 | 14 |
| 341 | Rb 54 | −0.0010 −0.0200 −0.0000 | 0.47 | 2.596 | 15 |
| 342 | Rb 54 | −0.0019 −0.0015 −0.0199 | 0.57 | 2.844 | 15 |
| 343 | Rb 55 | −0.0200 0.0000 −0.0001 | 0.47 | 2.281 | 14 |
| 344 | Rb 55 | −0.0010 −0.0200 −0.0000 | 0.56 | 2.691 | 16 |
| 345 | Rb 55 | −0.0019 −0.0015 −0.0199 | 0.59 | 2.941 | 14 |
| 346 | Rb 56 | −0.0200 0.0000 −0.0001 | 0.53 | 2.876 | 19 |
| 347 | Rb 56 | −0.0010 −0.0200 −0.0000 | 0.49 | 2.701 | 16 |
| 348 | Rb 56 | −0.0019 −0.0015 −0.0199 | 0.50 | 2.790 | 14 |
| 349 | Tl 57 | −0.0200 0.0000 −0.0001 | −0.01 | 1.546 | 17 |
| 350 | Tl 57 | −0.0010 −0.0200 −0.0000 | 0.44 | 2.344 | 15 |
| 351 | Tl 57 | −0.0019 −0.0015 −0.0199 | 0.49 | 2.060 | 17 |
| 352 | Tl 58 | −0.0200 0.0000 −0.0001 | 0.43 | 2.452 | 16 |
| 353 | Tl 58 | −0.0010 −0.0200 −0.0000 | 0.40 | 1.881 | 19 |
| 354 | Tl 58 | −0.0019 −0.0015 −0.0199 | 0.40 | 2.134 | 17 |
| 355 | Tl 59 | −0.0200 0.0000 −0.0001 | 0.69 | 1.648 | 19 |
| 356 | Tl 59 | −0.0010 −0.0200 −0.0000 | 0.46 | 2.311 | 16 |
| 357 | Tl 59 | −0.0019 −0.0015 −0.0199 | 0.30 | 2.128 | 15 |
| 358 | Tl 60 | −0.0200 0.0000 −0.0001 | 0.46 | 2.177 | 16 |
| 359 | Tl 60 | −0.0010 −0.0200 −0.0000 | 0.55 | 2.573 | 16 |
| 360 | Tl 60 | −0.0019 −0.0015 −0.0199 | 0.44 | 2.144 | 17 |

## The run that the report quotes

```
DAV:  10    -0.760089167166E+03    0.78767E-05   -0.10606E-03  7792   0.178E-01    0.316E-01
DAV:  11    -0.760089127873E+03    0.39292E-04   -0.87016E-04  8280   0.181E-01    0.161E-01
DAV:  12    -0.760089183700E+03   -0.55826E-04   -0.40665E-04  7864   0.782E-02    0.629E-02
DAV:  13    -0.760089171900E+03    0.11800E-04   -0.91011E-05  7920   0.531E-02    0.787E-02
DAV:  14    -0.760089169859E+03    0.20407E-05   -0.75210E-05  7656   0.624E-02    0.633E-02
DAV:  15    -0.760089171375E+03   -0.15157E-05   -0.25171E-05  5792   0.193E-02    0.407E-02
DAV:  16    -0.760089169981E+03    0.13941E-05   -0.47718E-06  3680   0.185E-02
   1 F= -.76008917E+03 E0= -.76008917E+03  d E =-.257087E-99
```

```
  FREE ENERGIE OF THE ION-ELECTRON SYSTEM (eV)
  ---------------------------------------------------
  free  energy   TOTEN  =      -760.08916998 eV

  energy  without entropy=     -760.08916998  energy(sigma->0) =     -760.08916998
 POSITION                                       TOTAL-FORCE (eV/Angst)
 -----------------------------------------------------------------------------------
      4.94983      9.61157      8.51153        -0.013563     -0.004849      0.000989
      4.11730      3.98069      2.66459         0.011684     -0.014913     -0.003448
      1.96034      5.00589      3.45821        -0.132416      0.046450     -0.059948
      2.75463     10.67851      9.19521         0.014051      0.007685     -0.000022
      7.26169      1.73565      8.00797        -0.001699      0.006552     -0.007617
      2.29050      2.28022      2.14733         0.005859     -0.015994      0.003747
      6.51420      2.70966      3.93504         0.014813     -0.007027     -0.006241
      4.04802      2.03389      9.59232        -0.024034      0.015225      0.008446
      3.50251     10.59786      6.75938         0.013368     -0.009496      0.010792
      4.56831      2.26013      0.93622        -0.005040      0.009688      0.002245
      3.43291      3.92307      5.12755        -0.002391     -0.004343      0.003522
      1.79282      2.11560     10.84814        -0.000070     -0.015843     -0.020274
      2.00477      2.70977      8.37860         0.002356     -0.004083     -0.006205
      1.80613      7.35970      2.56741        -0.137473     -0.087183     -0.000846
      7.31189      8.51871      3.45004        -0.014197      0.006301      0.002948
      7.50038      3.84804      9.25797         0.003911      0.002951      0.000540
      5.07181      5.08747      7.89372        -0.006725      0.025991     -0.004747
      7.50052      5.67610      2.26240        -1.020565     -0.115811      0.039959
      4.22521      6.08178      3.96746         0.028860     -0.007929      0.008186
      1.77757      5.54980      9.60275        -0.013829      0.014425      0.004930
      8.10700      3.85389      6.78263         0.008347      0.001271      0.003286
      2.14863      5.49394      0.96059        -0.361211      0.116344      0.360843
      1.22130      7.40369      5.05540        -0.027437      0.009376     -0.002504
      7.11633      5.66906     10.89115         0.002214     -0.011091     -0.000914
      7.31607      6.21366      8.39740        -0.009007     -0.008647     -0.002829
      6.52352      0.56821      2.69318        -0.011972     -0.005343      0.000525
      4.30671      1.57118      3.38072         0.006771      0.000825      0.001231
      5.14188      7.19099      9.19090         0.001155     -0.004262     -0.002880
      2.71089      8.49553      8.03830        -0.009265      0.016974     -0.001628
      5.27273      9.17880      2.22710         0.016575     -0.018637     -0.003989
      2.06122      9.49064      3.78139         0.008792     -0.005102      0.003550
      6.93485      8.90708      9.79580        -0.008391      0.006897     -0.011009
      5.80810      7.25994      6.72492         0.018994     -0.012690      0.012625
      7.54775      9.19741      0.99966         0.001917      0.008104      0.016807
      5.73845      0.54442      5.11594        -0.006695      0.010099     -0.003211
      4.62191      8.86775     10.93321         0.006612     -0.008291      0.000665
      3.42676      9.79980      8.00938        -0.004770     -0.007667     -0.012480
      3.76831      2.48547      2.16616        -0.015241      0.014087     -0.007184
      3.49370      4.78949      3.91916        -0.078609      0.046165     -0.043198
      2.57546      1.83241      9.61402         0.017097      0.007472      0.015684
      8.04962      2.99911      7.99644        -0.008401     -0.004817     -0.010223
      1.37495      5.84384      2.19359         1.718349      0.009190     -0.300966
      1.26851      8.22929      3.82226         0.044424      0.005189     -0.004947
      7.88045      5.36550      9.65534         0.017452     -0.003844      0.006752
      5.77655      6.39530      7.93193        -0.009695     -0.007324     -0.014512
      6.73949      9.41768      2.23084        -0.017197      0.006988     -0.010764
      5.82499      1.39183      3.90127        -0.006368      0.002083      0.010113
      5.46530      8.67740      9.72227         0.009744      0.006160      0.015572
      4.77322      2.46645      6.98267         0.002477      0.002450      0.002810
      2.50254      5.93997      6.97611         0.002119     -0.000725     -0.004015
      6.79712      5.28549      4.87796        -0.006530     -0.002705      0.022434
      4.49836      8.73521      4.84539        -0.001180     -0.002239      0.001945
      7.34678      3.02833      1.05238         0.000561     -0.017182     -0.008509
      4.99866      6.51087      1.13850        -0.033549      0.001014     -0.003837
      4.30494      4.68770     10.71458        -0.001998      0.004376      0.005691
      7.74326      9.40962      7.01598        -0.001871     -0.001230     -0.001077
      6.62144      1.17575     10.74553        -0.017548     -0.000860      0.005098
      1.52109      1.83709      4.84804         0.000083      0.002046     -0.003635
      2.69294     10.00469      1.06706         0.018230     -0.003519     -0.007422
      1.95139      8.10912     10.81567         0.012122      0.001271     -0.000853
 -----------------------------------------------------------------------------------
    total drift:                               -0.002785     -0.005000      0.002083
```

## Frequencies at the wave vectors that the supercell holds, in THz

Further known sources of error: the phonons' missing dipole–dipole term.
